# A search under pressure: Na5SbO

DFT here is VASP in r²SCAN+rVV10.

S1 at 0.5 GPa, as DFT relaxed it:
Pnma; a 5.877, b 6.282, c 15.820, α 90.0, β 90.0, γ 90.0
Na 8d 0.015 0.526 0.756
Na 8d 0.809 0.506 0.923
Na 4c 0.097 0.250 0.406
Sb 4c 0.785 0.250 0.599
O 4c 0.243 0.750 0.680
Na has 4 Sb/O at 2.27–3.56 Å.

VASP's OSZICAR for S1 at 0.5 GPa, and the stress from its OUTCAR, to which the script adds a correction for the finite basis (the Pulay stress):
       N       E                     dE             d eps       ncg     rms          rms(c)
DAV:   1    -0.215819021001E+03   -0.21582E+03   -0.49992E+00  7830   0.127E+01    0.162E+00
DAV:   2    -0.215758087654E+03    0.60933E-01   -0.50248E-01  9915   0.613E+00    0.745E-01
DAV:   3    -0.215746445452E+03    0.11642E-01   -0.90163E-02  8505   0.150E+00    0.502E-01
DAV:   4    -0.215744544663E+03    0.19008E-02   -0.11592E-02  9480   0.977E-01    0.265E-01
DAV:   5    -0.215742066968E+03    0.24777E-02   -0.10244E-02  9300   0.680E-01    0.166E-01
DAV:   6    -0.215741036852E+03    0.10301E-02   -0.27313E-03  9450   0.270E-01    0.483E-02
DAV:   7    -0.215740626188E+03    0.41066E-03   -0.55319E-04  7800   0.103E-01    0.411E-02
DAV:   8    -0.215740510445E+03    0.11574E-03   -0.11114E-04  6390   0.870E-02    0.597E-03
DAV:   9    -0.215740518413E+03   -0.79678E-05   -0.35315E-05  5910   0.356E-02
   1 F= -.21574052E+03 E0= -.21574052E+03  d E =-.152488E-21
  in kB       1.96755     5.25693     6.43724     0.00000     0.00000     0.00000
  external pressure =        4.55 kB  Pullay stress =        0.00 kB

S2 at 0.5 GPa, as DFT relaxed it:
C2/m; a 15.868, b 6.300, c 5.860, α 90.0, β 90.8, γ 90.0
Na 4i 0.842 0.500 0.599
Na 8j 0.672 0.757 0.811
Na 4h 0.000 0.734 0.500
Na 4g 0.000 0.285 0.000
Sb 4i 0.849 0.000 0.723
O 4i 0.570 0.000 0.737
Na has 4 Sb/O at 2.27–3.55 Å.

VASP's OSZICAR for S2 at 0.5 GPa, and the stress from its OUTCAR, to which the script adds a correction for the finite basis (the Pulay stress):
       N       E                     dE             d eps       ncg     rms          rms(c)
DAV:   1    -0.108066184972E+03   -0.10807E+03   -0.30679E+00  6304   0.139E+01    0.243E+00
DAV:   2    -0.107865100481E+03    0.20108E+00   -0.48117E-01  6816   0.764E+00    0.600E-01
DAV:   3    -0.107866729338E+03   -0.16289E-02   -0.10394E-01  6440   0.178E+00    0.449E-01
DAV:   4    -0.107865425017E+03    0.13043E-02   -0.24734E-02  6528   0.168E+00    0.300E-01
DAV:   5    -0.107862512627E+03    0.29124E-02   -0.12503E-02  6568   0.876E-01    0.121E-01
DAV:   6    -0.107862150801E+03    0.36183E-03   -0.15859E-03  7176   0.355E-01    0.399E-02
DAV:   7    -0.107861935207E+03    0.21559E-03   -0.38748E-04  5808   0.922E-02    0.151E-02
DAV:   8    -0.107861915651E+03    0.19555E-04   -0.30458E-05  4032   0.645E-02    0.831E-03
DAV:   9    -0.107861909633E+03    0.60185E-05   -0.19316E-06  2832   0.329E-02    0.700E-03
DAV:  10    -0.107861900317E+03    0.93154E-05   -0.16374E-06  2792   0.339E-02    0.401E-03
DAV:  11    -0.107861897838E+03    0.24798E-05   -0.16870E-06  2696   0.311E-02
   1 F= -.10786190E+03 E0= -.10786190E+03  d E =-.583896E-25
  in kB       4.79300     4.86097     4.21790     0.00000     0.00000     0.07760
  external pressure =        4.62 kB  Pullay stress =        0.00 kB

S3 at 0.5 GPa, as DFT relaxed it:
C2/m; a 32.112, b 6.243, c 5.917, α 90.0, β 99.6, γ 90.0
Na 8j 0.914 0.744 0.727
Na 8j 0.748 0.259 0.224
Na 4h 0.000 0.266 0.500
Na 8j 0.663 0.742 0.968
Na 4g 0.000 0.285 0.000
Na 4i 0.673 0.500 0.570
Na 4i 0.921 0.500 0.326
Sb 4i 0.826 0.500 0.551
Sb 4i 0.575 0.500 0.798
O 4i 0.785 0.000 0.058
O 4i 0.535 0.000 0.297
Na has 4 Sb/O at 2.26–3.61 Å.

VASP's OSZICAR for S3 at 0.5 GPa, and the stress from its OUTCAR, to which the script adds a correction for the finite basis (the Pulay stress):
       N       E                     dE             d eps       ncg     rms          rms(c)
DAV:   1    -0.215739474965E+03   -0.21574E+03   -0.50154E+00  7320   0.130E+01    0.162E+00
DAV:   2    -0.215684424707E+03    0.55050E-01   -0.54856E-01  9225   0.631E+00    0.749E-01
DAV:   3    -0.215673222761E+03    0.11202E-01   -0.10789E-01  8355   0.162E+00    0.561E-01
DAV:   4    -0.215673821424E+03   -0.59866E-03   -0.11079E-02  8925   0.724E-01    0.579E-01
DAV:   5    -0.215680101804E+03   -0.62804E-02   -0.56433E-03  8310   0.442E-01    0.829E-01
DAV:   6    -0.215674086645E+03    0.60152E-02   -0.12856E-01  7650   0.168E+00    0.643E-01
DAV:   7    -0.215668463791E+03    0.56229E-02   -0.22239E-02  8355   0.891E-01    0.359E-01
DAV:   8    -0.215666777311E+03    0.16865E-02   -0.73425E-03  9285   0.319E-01    0.954E-02
DAV:   9    -0.215666544107E+03    0.23320E-03   -0.15186E-03  8310   0.137E-01    0.130E-02
DAV:  10    -0.215666569830E+03   -0.25723E-04   -0.10865E-04  6240   0.738E-02    0.296E-02
DAV:  11    -0.215666521545E+03    0.48285E-04   -0.37894E-05  4725   0.519E-02    0.597E-03
DAV:  12    -0.215666474143E+03    0.47402E-04   -0.11893E-05  4095   0.343E-02    0.226E-03
DAV:  13    -0.215666482136E+03   -0.79927E-05   -0.29701E-06  3315   0.356E-02
   1 F= -.21566648E+03 E0= -.21566648E+03  d E =-.903865E-11
  in kB       6.39072     4.93874     2.59851    -0.00000    -0.00000     0.56632
  external pressure =        4.64 kB  Pullay stress =        0.00 kB

Na3Sb at 0.5 GPa, as DFT relaxed it:
P63cm; a 9.116, b 9.116, c 9.320, α 90.0, β 90.0, γ 120.0
Na 2a 0.000 0.000 0.212
Na 4b 0.667 0.333 0.769
Na 6c 0.000 0.688 0.416
Na 6c 0.000 0.649 0.083
Sb 6c 0.000 0.332 0.249
Na has 3 or 4 Sb at 3.05–3.59 Å.

VASP's OSZICAR for Na3Sb at 0.5 GPa, and the stress from its OUTCAR, to which the script adds a correction for the finite basis (the Pulay stress):
       N       E                     dE             d eps       ncg     rms          rms(c)
DAV:   1    -0.224620256241E+03   -0.22462E+03   -0.54544E+00  2805   0.141E+01    0.136E+00
DAV:   2    -0.224616454082E+03    0.38022E-02   -0.43801E-01  3375   0.596E+00    0.670E-01
DAV:   3    -0.224615596591E+03    0.85749E-03   -0.56667E-02  3240   0.165E+00    0.242E-01
DAV:   4    -0.224614714674E+03    0.88192E-03   -0.48789E-03  3300   0.875E-01    0.107E-01
DAV:   5    -0.224613115945E+03    0.15987E-02   -0.13855E-03  3300   0.271E-01    0.320E-02
DAV:   6    -0.224613114817E+03    0.11283E-05   -0.83311E-05  3030   0.134E-01    0.129E-02
DAV:   7    -0.224613203722E+03   -0.88906E-04   -0.56755E-06  1305   0.555E-02    0.521E-03
DAV:   8    -0.224613206456E+03   -0.27335E-05   -0.20307E-06  1215   0.251E-02
   1 F= -.22461321E+03 E0= -.22461321E+03  d E =-.530840E-18
  in kB       4.60311     4.60311     5.27790    -0.00000    -0.00000     0.00000
  external pressure =        4.83 kB  Pullay stress =        0.00 kB

Na2O at 0.5 GPa, as DFT relaxed it:
Fm-3m; a 5.443, b 5.443, c 5.443, α 90.0, β 90.0, γ 90.0
Na 8c 0.250 0.250 0.750
O 4b 0.500 0.000 0.000
Na has 4 O at 2.36 Å.

VASP's OSZICAR for Na2O at 0.5 GPa, and the stress from its OUTCAR, to which the script adds a correction for the finite basis (the Pulay stress):
       N       E                     dE             d eps       ncg     rms          rms(c)
DAV:   1    -0.165915732778E+02   -0.16592E+02   -0.11439E+00  1488   0.498E+00    0.123E+00
DAV:   2    -0.165489437465E+02    0.42630E-01   -0.31011E-01  1968   0.246E+00    0.513E-01
DAV:   3    -0.165458800276E+02    0.30637E-02   -0.10229E-02  1504   0.674E-01    0.206E-01
DAV:   4    -0.165447768751E+02    0.11032E-02   -0.18866E-03  1712   0.410E-01    0.240E-02
DAV:   5    -0.165447391207E+02    0.37754E-04   -0.12452E-04  1632   0.106E-01    0.128E-02
DAV:   6    -0.165446954826E+02    0.43638E-04   -0.20166E-05  1680   0.340E-02    0.655E-03
DAV:   7    -0.165446955747E+02   -0.92086E-07   -0.15240E-06  1536   0.851E-03
   1 F= -.16544696E+02 E0= -.16544696E+02  d E =-.204152E-29
  in kB       6.70377     6.70377     6.70377     0.00000    -0.00000    -0.00000
  external pressure =        6.70 kB  Pullay stress =        0.00 kB
